# Phonons of S1 in DFT: Sc3Si2As3F32

Calculated with VASP (r²SCAN+rVV10) and phonopy.

## The displacements

| Run | Atom | Displacement (Å) | Energy above the undisplaced cell (meV) | Restoring force over displacement (eV/Å²) | Electronic steps |
| --- | --- | --- | --- | --- | --- |
| 1 | F 1 | 0.0200 0.0002 0.0000 | 1.17 | 5.774 | 11 |
| 2 | F 1 | 0.0059 0.0191 −0.0000 | 5.95 | 31.201 | 11 |
| 3 | F 1 | 0.0062 0.0030 0.0188 | 1.42 | 6.933 | 11 |
| 4 | F 2 | 0.0200 0.0002 0.0000 | 4.94 | 27.703 | 12 |
| 5 | F 2 | 0.0059 0.0191 −0.0000 | 1.36 | 6.129 | 15 |
| 6 | F 2 | 0.0062 0.0030 0.0188 | 0.61 | 4.301 | 13 |
| 7 | F 3 | 0.0200 0.0002 0.0000 | 2.12 | 9.708 | 11 |
| 8 | F 3 | 0.0059 0.0191 −0.0000 | 0.94 | 4.746 | 14 |
| 9 | F 3 | 0.0062 0.0030 0.0188 | 5.99 | 27.878 | 10 |
| 10 | F 4 | 0.0200 0.0002 0.0000 | 1.82 | 9.839 | 11 |
| 11 | F 4 | 0.0059 0.0191 −0.0000 | 1.05 | 5.336 | 13 |
| 12 | F 4 | 0.0062 0.0030 0.0188 | 3.79 | 20.703 | 10 |
| 13 | F 5 | 0.0200 0.0002 0.0000 | 1.39 | 7.619 | 14 |
| 14 | F 5 | 0.0059 0.0191 −0.0000 | 0.97 | 5.182 | 12 |
| 15 | F 5 | 0.0062 0.0030 0.0188 | 2.92 | 15.328 | 11 |
| 16 | F 6 | 0.0200 0.0002 0.0000 | 0.64 | 3.145 | 11 |
| 17 | F 6 | 0.0059 0.0191 −0.0000 | 3.01 | 15.078 | 11 |
| 18 | F 6 | 0.0062 0.0030 0.0188 | 1.00 | 4.660 | 11 |
| 19 | F 7 | 0.0200 0.0002 0.0000 | 1.29 | 6.260 | 13 |
| 20 | F 7 | 0.0059 0.0191 −0.0000 | 3.15 | 15.894 | 11 |
| 21 | F 7 | 0.0062 0.0030 0.0188 | 0.79 | 3.773 | 13 |
| 22 | F 8 | 0.0200 0.0002 0.0000 | 1.17 | 5.660 | 13 |
| 23 | F 8 | 0.0059 0.0191 −0.0000 | 1.41 | 7.667 | 13 |
| 24 | F 8 | 0.0062 0.0030 0.0188 | 2.45 | 11.657 | 10 |
| 25 | F 9 | 0.0200 0.0002 0.0000 | 2.83 | 15.301 | 11 |
| 26 | F 9 | 0.0059 0.0191 −0.0000 | 1.10 | 5.315 | 13 |
| 27 | F 9 | 0.0062 0.0030 0.0188 | 2.04 | 9.358 | 14 |
| 28 | F 10 | 0.0200 0.0002 0.0000 | 0.82 | 4.462 | 10 |
| 29 | F 10 | 0.0059 0.0191 −0.0000 | 0.90 | 4.534 | 13 |
| 30 | F 10 | 0.0062 0.0030 0.0188 | 5.95 | 29.761 | 11 |
| 31 | F 11 | 0.0200 0.0002 0.0000 | 3.80 | 17.921 | 10 |
| 32 | F 11 | 0.0059 0.0191 −0.0000 | 0.96 | 5.116 | 12 |
| 33 | F 11 | 0.0062 0.0030 0.0188 | 1.25 | 6.903 | 11 |
| 34 | F 12 | 0.0200 0.0002 0.0000 | 1.64 | 7.076 | 13 |
| 35 | F 12 | 0.0059 0.0191 −0.0000 | 4.66 | 21.423 | 15 |
| 36 | F 12 | 0.0062 0.0030 0.0188 | 1.13 | 4.965 | 11 |
| 37 | F 13 | 0.0200 0.0002 0.0000 | 1.16 | 6.046 | 15 |
| 38 | F 13 | 0.0059 0.0191 −0.0000 | 1.17 | 6.046 | 11 |
| 39 | F 13 | 0.0062 0.0030 0.0188 | 2.39 | 12.545 | 13 |
| 40 | F 14 | 0.0200 0.0002 0.0000 | 6.20 | 29.896 | 12 |
| 41 | F 14 | 0.0059 0.0191 −0.0000 | 5.70 | 27.615 | 11 |
| 42 | F 14 | 0.0062 0.0030 0.0188 | 2.01 | 9.096 | 11 |
| 43 | F 15 | 0.0200 0.0002 0.0000 | 0.88 | 3.562 | 14 |
| 44 | F 15 | 0.0059 0.0191 −0.0000 | 4.32 | 20.695 | 13 |
| 45 | F 15 | 0.0062 0.0030 0.0188 | 2.84 | 14.625 | 12 |
| 46 | F 16 | 0.0200 0.0002 0.0000 | 1.01 | 4.360 | 11 |
| 47 | F 16 | 0.0059 0.0191 −0.0000 | 1.94 | 10.324 | 14 |
| 48 | F 16 | 0.0062 0.0030 0.0188 | 5.00 | 25.144 | 16 |
| 49 | F 17 | 0.0200 0.0002 0.0000 | 5.60 | 28.167 | 14 |
| 50 | F 17 | 0.0059 0.0191 −0.0000 | 1.08 | 5.660 | 15 |
| 51 | F 17 | 0.0062 0.0030 0.0188 | 0.81 | 4.007 | 11 |
| 52 | F 18 | 0.0200 0.0002 0.0000 | 0.94 | 4.595 | 10 |
| 53 | F 18 | 0.0059 0.0191 −0.0000 | 5.21 | 25.950 | 11 |
| 54 | F 18 | 0.0062 0.0030 0.0188 | 1.56 | 8.534 | 13 |
| 55 | F 19 | 0.0200 0.0002 0.0000 | 1.45 | 8.526 | 13 |
| 56 | F 19 | 0.0059 0.0191 −0.0000 | 4.59 | 25.044 | 12 |
| 57 | F 19 | 0.0062 0.0030 0.0188 | 1.10 | 6.329 | 11 |
| 58 | F 20 | 0.0200 0.0002 0.0000 | 1.00 | 5.255 | 15 |
| 59 | F 20 | 0.0059 0.0191 −0.0000 | 0.84 | 4.179 | 13 |
| 60 | F 20 | 0.0062 0.0030 0.0188 | 2.22 | 10.887 | 17 |
| 61 | F 21 | 0.0200 0.0002 0.0000 | 2.80 | 14.219 | 11 |
| 62 | F 21 | 0.0059 0.0191 −0.0000 | 0.89 | 4.432 | 11 |
| 63 | F 21 | 0.0062 0.0030 0.0188 | 1.08 | 5.451 | 12 |
| 64 | F 22 | 0.0200 0.0002 0.0000 | 2.92 | 14.815 | 11 |
| 65 | F 22 | 0.0059 0.0191 −0.0000 | 1.52 | 7.883 | 11 |
| 66 | F 22 | 0.0062 0.0030 0.0188 | 0.67 | 3.761 | 12 |
| 67 | F 23 | 0.0200 0.0002 0.0000 | 1.11 | 5.557 | 11 |
| 68 | F 23 | 0.0059 0.0191 −0.0000 | 2.16 | 9.896 | 13 |
| 69 | F 23 | 0.0062 0.0030 0.0188 | 3.36 | 15.811 | 14 |
| 70 | F 24 | 0.0200 0.0002 0.0000 | 5.18 | 27.856 | 11 |
| 71 | F 24 | 0.0059 0.0191 −0.0000 | 0.88 | 4.879 | 11 |
| 72 | F 24 | 0.0062 0.0030 0.0188 | 1.21 | 6.363 | 13 |
| 73 | F 25 | 0.0200 0.0002 0.0000 | 4.92 | 23.392 | 12 |
| 74 | F 25 | 0.0059 0.0191 −0.0000 | 1.10 | 5.006 | 11 |
| 75 | F 25 | 0.0062 0.0030 0.0188 | 1.70 | 8.246 | 10 |
| 76 | F 26 | 0.0200 0.0002 0.0000 | 1.16 | 5.716 | 12 |
| 77 | F 26 | 0.0059 0.0191 −0.0000 | 4.07 | 21.595 | 11 |
| 78 | F 26 | 0.0062 0.0030 0.0188 | 3.79 | 19.610 | 11 |
| 79 | F 27 | 0.0200 0.0002 0.0000 | 1.28 | 6.618 | 11 |
| 80 | F 27 | 0.0059 0.0191 −0.0000 | 3.50 | 17.005 | 11 |
| 81 | F 27 | 0.0062 0.0030 0.0188 | 1.97 | 10.864 | 11 |
| 82 | F 28 | 0.0200 0.0002 0.0000 | 4.96 | 25.145 | 11 |
| 83 | F 28 | 0.0059 0.0191 −0.0000 | 4.85 | 24.418 | 10 |
| 84 | F 28 | 0.0062 0.0030 0.0188 | 3.81 | 19.027 | 13 |
| 85 | F 29 | 0.0200 0.0002 0.0000 | 3.64 | 19.771 | 12 |
| 86 | F 29 | 0.0059 0.0191 −0.0000 | 0.92 | 5.104 | 14 |
| 87 | F 29 | 0.0062 0.0030 0.0188 | 1.45 | 7.414 | 12 |
| 88 | F 30 | 0.0200 0.0002 0.0000 | 2.07 | 9.495 | 11 |
| 89 | F 30 | 0.0059 0.0191 −0.0000 | 1.04 | 5.416 | 11 |
| 90 | F 30 | 0.0062 0.0030 0.0188 | 1.90 | 9.851 | 13 |
| 91 | F 31 | 0.0200 0.0002 0.0000 | 3.24 | 16.555 | 11 |
| 92 | F 31 | 0.0059 0.0191 −0.0000 | 0.95 | 5.080 | 11 |
| 93 | F 31 | 0.0062 0.0030 0.0188 | 4.88 | 23.586 | 10 |
| 94 | F 32 | 0.0200 0.0002 0.0000 | 1.11 | 5.226 | 11 |
| 95 | F 32 | 0.0059 0.0191 −0.0000 | 5.65 | 26.735 | 11 |
| 96 | F 32 | 0.0062 0.0030 0.0188 | 1.05 | 4.863 | 13 |
| 97 | Si 33 | 0.0200 0.0002 0.0000 | 12.11 | 58.743 | 12 |
| 98 | Si 33 | 0.0059 0.0191 −0.0000 | 10.91 | 55.895 | 15 |
| 99 | Si 33 | 0.0062 0.0030 0.0188 | 10.25 | 50.085 | 12 |
| 100 | Si 34 | 0.0200 0.0002 0.0000 | 11.24 | 56.299 | 12 |
| 101 | Si 34 | 0.0059 0.0191 −0.0000 | 11.02 | 55.588 | 12 |
| 102 | Si 34 | 0.0062 0.0030 0.0188 | 11.61 | 58.068 | 14 |
| 103 | Sc 35 | 0.0200 0.0002 0.0000 | 3.92 | 19.606 | 14 |
| 104 | Sc 35 | 0.0059 0.0191 −0.0000 | 2.62 | 12.593 | 16 |
| 105 | Sc 35 | 0.0062 0.0030 0.0188 | 3.20 | 16.269 | 15 |
| 106 | Sc 36 | 0.0200 0.0002 0.0000 | 3.01 | 14.714 | 15 |
| 107 | Sc 36 | 0.0059 0.0191 −0.0000 | 4.23 | 21.131 | 15 |
| 108 | Sc 36 | 0.0062 0.0030 0.0188 | 3.14 | 15.610 | 15 |
| 109 | Sc 37 | 0.0200 0.0002 0.0000 | 3.65 | 18.807 | 15 |
| 110 | Sc 37 | 0.0059 0.0191 −0.0000 | 3.81 | 19.604 | 14 |
| 111 | Sc 37 | 0.0062 0.0030 0.0188 | 3.27 | 16.844 | 15 |
| 112 | As 38 | 0.0200 0.0002 0.0000 | 10.02 | 51.001 | 10 |
| 113 | As 38 | 0.0059 0.0191 −0.0000 | 9.14 | 46.553 | 10 |
| 114 | As 38 | 0.0062 0.0030 0.0188 | 10.66 | 53.994 | 15 |
| 115 | As 39 | 0.0200 0.0002 0.0000 | 9.34 | 45.134 | 14 |
| 116 | As 39 | 0.0059 0.0191 −0.0000 | 12.05 | 59.404 | 11 |
| 117 | As 39 | 0.0062 0.0030 0.0188 | 9.32 | 44.636 | 13 |
| 118 | As 40 | 0.0200 0.0002 0.0000 | 11.46 | 56.767 | 11 |
| 119 | As 40 | 0.0059 0.0191 −0.0000 | 9.72 | 48.207 | 10 |
| 120 | As 40 | 0.0062 0.0030 0.0188 | 9.79 | 46.723 | 12 |
| 121 | F 1 | −0.0200 −0.0002 −0.0000 | 1.13 | 5.675 | 13 |
| 122 | F 1 | −0.0059 −0.0191 0.0000 | 5.91 | 28.202 | 10 |
| 123 | F 1 | −0.0062 −0.0030 −0.0188 | 1.37 | 6.955 | 13 |
| 124 | F 2 | −0.0200 −0.0002 −0.0000 | 6.57 | 30.044 | 11 |
| 125 | F 2 | −0.0059 −0.0191 0.0000 | 1.13 | 6.410 | 12 |
| 126 | F 2 | −0.0062 −0.0030 −0.0188 | 1.09 | 4.240 | 12 |
| 127 | F 3 | −0.0200 −0.0002 −0.0000 | 1.76 | 9.752 | 11 |
| 128 | F 3 | −0.0059 −0.0191 0.0000 | 0.93 | 4.753 | 13 |
| 129 | F 3 | −0.0062 −0.0030 −0.0188 | 5.64 | 30.524 | 10 |
| 130 | F 4 | −0.0200 −0.0002 −0.0000 | 2.06 | 9.597 | 11 |
| 131 | F 4 | −0.0059 −0.0191 0.0000 | 1.05 | 5.288 | 11 |
| 132 | F 4 | −0.0062 −0.0030 −0.0188 | 4.13 | 18.944 | 13 |
| 133 | F 5 | −0.0200 −0.0002 −0.0000 | 1.58 | 7.436 | 14 |
| 134 | F 5 | −0.0059 −0.0191 0.0000 | 1.11 | 5.224 | 10 |
| 135 | F 5 | −0.0062 −0.0030 −0.0188 | 3.12 | 15.024 | 12 |
| 136 | F 6 | −0.0200 −0.0002 −0.0000 | 0.62 | 3.166 | 10 |
| 137 | F 6 | −0.0059 −0.0191 0.0000 | 3.04 | 15.154 | 11 |
| 138 | F 6 | −0.0062 −0.0030 −0.0188 | 0.84 | 4.539 | 12 |
| 139 | F 7 | −0.0200 −0.0002 −0.0000 | 1.25 | 6.534 | 11 |
| 140 | F 7 | −0.0059 −0.0191 0.0000 | 3.19 | 15.855 | 11 |
| 141 | F 7 | −0.0062 −0.0030 −0.0188 | 0.70 | 3.790 | 10 |
| 142 | F 8 | −0.0200 −0.0002 −0.0000 | 1.10 | 5.823 | 11 |
| 143 | F 8 | −0.0059 −0.0191 0.0000 | 1.55 | 7.342 | 14 |
| 144 | F 8 | −0.0062 −0.0030 −0.0188 | 2.17 | 11.487 | 17 |
| 145 | F 9 | −0.0200 −0.0002 −0.0000 | 3.06 | 14.238 | 11 |
| 146 | F 9 | −0.0059 −0.0191 0.0000 | 0.99 | 5.273 | 11 |
| 147 | F 9 | −0.0062 −0.0030 −0.0188 | 1.78 | 9.806 | 11 |
| 148 | F 10 | −0.0200 −0.0002 −0.0000 | 0.98 | 4.583 | 11 |
| 149 | F 10 | −0.0059 −0.0191 0.0000 | 0.87 | 4.437 | 11 |
| 150 | F 10 | −0.0062 −0.0030 −0.0188 | 6.41 | 32.396 | 13 |
| 151 | F 11 | −0.0200 −0.0002 −0.0000 | 3.62 | 19.186 | 11 |
| 152 | F 11 | −0.0059 −0.0191 0.0000 | 1.10 | 5.227 | 11 |
| 153 | F 11 | −0.0062 −0.0030 −0.0188 | 1.49 | 6.910 | 15 |
| 154 | F 12 | −0.0200 −0.0002 −0.0000 | 1.22 | 7.147 | 11 |
| 155 | F 12 | −0.0059 −0.0191 0.0000 | 4.33 | 23.514 | 11 |
| 156 | F 12 | −0.0062 −0.0030 −0.0188 | 0.88 | 5.058 | 13 |
| 157 | F 13 | −0.0200 −0.0002 −0.0000 | 1.16 | 5.722 | 11 |
| 158 | F 13 | −0.0059 −0.0191 0.0000 | 1.18 | 5.819 | 11 |
| 159 | F 13 | −0.0062 −0.0030 −0.0188 | 2.50 | 11.987 | 14 |
| 160 | F 14 | −0.0200 −0.0002 −0.0000 | 5.28 | 27.644 | 11 |
| 161 | F 14 | −0.0059 −0.0191 0.0000 | 4.96 | 25.673 | 13 |
| 162 | F 14 | −0.0062 −0.0030 −0.0188 | 1.61 | 9.090 | 15 |
| 163 | F 15 | −0.0200 −0.0002 −0.0000 | 0.60 | 3.636 | 11 |
| 164 | F 15 | −0.0059 −0.0191 0.0000 | 4.17 | 21.705 | 10 |
| 165 | F 15 | −0.0062 −0.0030 −0.0188 | 3.03 | 14.527 | 10 |
| 166 | F 16 | −0.0200 −0.0002 −0.0000 | 0.68 | 4.320 | 16 |
| 167 | F 16 | −0.0059 −0.0191 0.0000 | 2.18 | 10.476 | 10 |
| 168 | F 16 | −0.0062 −0.0030 −0.0188 | 5.51 | 27.620 | 11 |
| 169 | F 17 | −0.0200 −0.0002 −0.0000 | 6.13 | 30.539 | 13 |
| 170 | F 17 | −0.0059 −0.0191 0.0000 | 1.21 | 5.886 | 11 |
| 171 | F 17 | −0.0062 −0.0030 −0.0188 | 0.79 | 4.025 | 12 |
| 172 | F 18 | −0.0200 −0.0002 −0.0000 | 0.82 | 4.416 | 10 |
| 173 | F 18 | −0.0059 −0.0191 0.0000 | 5.58 | 27.967 | 11 |
| 174 | F 18 | −0.0062 −0.0030 −0.0188 | 1.81 | 8.462 | 16 |
| 175 | F 19 | −0.0200 −0.0002 −0.0000 | 1.94 | 8.348 | 11 |
| 176 | F 19 | −0.0059 −0.0191 0.0000 | 4.96 | 22.723 | 13 |
| 177 | F 19 | −0.0062 −0.0030 −0.0188 | 1.41 | 6.177 | 11 |
| 178 | F 20 | −0.0200 −0.0002 −0.0000 | 1.07 | 5.195 | 11 |
| 179 | F 20 | −0.0059 −0.0191 0.0000 | 0.79 | 4.116 | 13 |
| 180 | F 20 | −0.0062 −0.0030 −0.0188 | 2.15 | 11.106 | 13 |
| 181 | F 21 | −0.0200 −0.0002 −0.0000 | 2.93 | 14.511 | 11 |
| 182 | F 21 | −0.0059 −0.0191 0.0000 | 0.87 | 4.485 | 10 |
| 183 | F 21 | −0.0062 −0.0030 −0.0188 | 1.11 | 5.539 | 12 |
| 184 | F 22 | −0.0200 −0.0002 −0.0000 | 2.92 | 14.543 | 12 |
| 185 | F 22 | −0.0059 −0.0191 0.0000 | 1.71 | 8.298 | 15 |
| 186 | F 22 | −0.0062 −0.0030 −0.0188 | 0.83 | 3.848 | 12 |
| 187 | F 23 | −0.0200 −0.0002 −0.0000 | 1.13 | 5.674 | 11 |
| 188 | F 23 | −0.0059 −0.0191 0.0000 | 1.87 | 10.430 | 15 |
| 189 | F 23 | −0.0062 −0.0030 −0.0188 | 3.04 | 16.168 | 10 |
| 190 | F 24 | −0.0200 −0.0002 −0.0000 | 5.46 | 25.278 | 13 |
| 191 | F 24 | −0.0059 −0.0191 0.0000 | 1.06 | 4.887 | 10 |
| 192 | F 24 | −0.0062 −0.0030 −0.0188 | 1.38 | 6.496 | 13 |
| 193 | F 25 | −0.0200 −0.0002 −0.0000 | 4.85 | 25.570 | 13 |
| 194 | F 25 | −0.0059 −0.0191 0.0000 | 0.89 | 5.066 | 11 |
| 195 | F 25 | −0.0062 −0.0030 −0.0188 | 1.63 | 8.426 | 10 |
| 196 | F 26 | −0.0200 −0.0002 −0.0000 | 1.11 | 5.834 | 14 |
| 197 | F 26 | −0.0059 −0.0191 0.0000 | 4.23 | 20.130 | 11 |
| 198 | F 26 | −0.0062 −0.0030 −0.0188 | 3.80 | 18.458 | 10 |
| 199 | F 27 | −0.0200 −0.0002 −0.0000 | 1.34 | 6.517 | 13 |
| 200 | F 27 | −0.0059 −0.0191 0.0000 | 3.52 | 17.953 | 11 |
| 201 | F 27 | −0.0062 −0.0030 −0.0188 | 2.37 | 10.810 | 11 |
| 202 | F 28 | −0.0200 −0.0002 −0.0000 | 4.77 | 23.601 | 16 |
| 203 | F 28 | −0.0059 −0.0191 0.0000 | 4.64 | 22.914 | 13 |
| 204 | F 28 | −0.0062 −0.0030 −0.0188 | 3.60 | 18.285 | 10 |
| 205 | F 29 | −0.0200 −0.0002 −0.0000 | 4.04 | 18.731 | 15 |
| 206 | F 29 | −0.0059 −0.0191 0.0000 | 1.14 | 5.195 | 11 |
| 207 | F 29 | −0.0062 −0.0030 −0.0188 | 1.47 | 7.274 | 14 |
| 208 | F 30 | −0.0200 −0.0002 −0.0000 | 1.79 | 9.951 | 12 |
| 209 | F 30 | −0.0059 −0.0191 0.0000 | 1.06 | 5.362 | 13 |
| 210 | F 30 | −0.0062 −0.0030 −0.0188 | 2.02 | 9.945 | 14 |
| 211 | F 31 | −0.0200 −0.0002 −0.0000 | 3.53 | 17.495 | 11 |
| 212 | F 31 | −0.0059 −0.0191 0.0000 | 1.02 | 4.952 | 11 |
| 213 | F 31 | −0.0062 −0.0030 −0.0188 | 4.96 | 25.743 | 12 |
| 214 | F 32 | −0.0200 −0.0002 −0.0000 | 0.99 | 5.362 | 11 |
| 215 | F 32 | −0.0059 −0.0191 0.0000 | 5.59 | 29.527 | 11 |
| 216 | F 32 | −0.0062 −0.0030 −0.0188 | 0.90 | 5.031 | 10 |
| 217 | Si 33 | −0.0200 −0.0002 −0.0000 | 11.36 | 58.704 | 13 |
| 218 | Si 33 | −0.0059 −0.0191 0.0000 | 11.56 | 56.544 | 13 |
| 219 | Si 33 | −0.0062 −0.0030 −0.0188 | 9.30 | 47.706 | 15 |
| 220 | Si 34 | −0.0200 −0.0002 −0.0000 | 11.07 | 55.364 | 11 |
| 221 | Si 34 | −0.0059 −0.0191 0.0000 | 11.07 | 54.997 | 11 |
| 222 | Si 34 | −0.0062 −0.0030 −0.0188 | 11.19 | 56.102 | 13 |
| 223 | Sc 35 | −0.0200 −0.0002 −0.0000 | 3.90 | 19.561 | 11 |
| 224 | Sc 35 | −0.0059 −0.0191 0.0000 | 2.37 | 12.407 | 13 |
| 225 | Sc 35 | −0.0062 −0.0030 −0.0188 | 3.29 | 16.227 | 15 |
| 226 | Sc 36 | −0.0200 −0.0002 −0.0000 | 2.82 | 14.504 | 14 |
| 227 | Sc 36 | −0.0059 −0.0191 0.0000 | 4.22 | 21.124 | 15 |
| 228 | Sc 36 | −0.0062 −0.0030 −0.0188 | 3.20 | 16.165 | 14 |
| 229 | Sc 37 | −0.0200 −0.0002 −0.0000 | 3.85 | 18.819 | 14 |
| 230 | Sc 37 | −0.0059 −0.0191 0.0000 | 3.99 | 19.458 | 15 |
| 231 | Sc 37 | −0.0062 −0.0030 −0.0188 | 3.45 | 16.759 | 15 |
| 232 | As 38 | −0.0200 −0.0002 −0.0000 | 10.29 | 50.779 | 11 |
| 233 | As 38 | −0.0059 −0.0191 0.0000 | 9.32 | 45.763 | 11 |
| 234 | As 38 | −0.0062 −0.0030 −0.0188 | 10.81 | 53.311 | 11 |
| 235 | As 39 | −0.0200 −0.0002 −0.0000 | 8.91 | 46.260 | 11 |
| 236 | As 39 | −0.0059 −0.0191 0.0000 | 11.87 | 60.449 | 11 |
| 237 | As 39 | −0.0062 −0.0030 −0.0188 | 8.44 | 44.795 | 13 |
| 238 | As 40 | −0.0200 −0.0002 −0.0000 | 11.34 | 57.078 | 10 |
| 239 | As 40 | −0.0059 −0.0191 0.0000 | 9.34 | 47.442 | 11 |
| 240 | As 40 | −0.0062 −0.0030 −0.0188 | 9.21 | 48.021 | 14 |

## The run that the report quotes

```
DAV:   6    -0.315914761526E+03    0.12716E-04   -0.99238E-04  7080   0.261E-01    0.492E-02
DAV:   7    -0.315914716216E+03    0.45310E-04   -0.87233E-05  6736   0.106E-01    0.234E-02
DAV:   8    -0.315914674410E+03    0.41805E-04   -0.73378E-05  6752   0.812E-02    0.116E-02
DAV:   9    -0.315914654409E+03    0.20002E-04   -0.33623E-05  6576   0.477E-02    0.548E-03
DAV:  10    -0.315914646902E+03    0.75066E-05   -0.94218E-06  4968   0.227E-02    0.554E-03
DAV:  11    -0.315914650709E+03   -0.38073E-05   -0.19675E-06  2960   0.176E-02    0.259E-03
DAV:  12    -0.315914649704E+03    0.10052E-05   -0.53972E-06  3800   0.126E-02
   1 F= -.31591465E+03 E0= -.31591465E+03  d E =-.208813E-26
```

```
  FREE ENERGIE OF THE ION-ELECTRON SYSTEM (eV)
  ---------------------------------------------------
  free  energy   TOTEN  =      -315.91464970 eV

  energy  without entropy=     -315.91464970  energy(sigma->0) =     -315.91464970
 POSITION                                       TOTAL-FORCE (eV/Angst)
 -----------------------------------------------------------------------------------
      7.77583      6.57585      8.31228        -0.000228      0.005545     -0.001140
      4.46938      7.17178      1.57553         0.579724     -0.332608     -0.031420
      8.75498      4.09709      7.07024        -0.006532      0.001804     -0.011053
      7.01174      4.54306      4.10969         0.002414     -0.001852      0.009317
      6.87704      8.34545      6.94727         0.002215      0.002505      0.001787
      4.56071      3.31697      5.34984        -0.001480      0.001114     -0.003225
      5.99042      6.86928      4.43862        -0.004932      0.001860     -0.006443
      3.82542      1.98909      3.07557        -0.013789     -0.003752     -0.002938
      6.47457      4.90037      6.35973         0.002813     -0.004051     -0.006057
      7.79281      4.89283      0.49396         0.002318     -0.007659     -0.003393
      9.32554      3.89005      4.62387        -0.002937      0.002938      0.005629
      8.50092      6.00717      5.52002        -0.008083     -0.007622      0.000650
      3.39054      6.31753      3.88891         0.013493      0.000082      0.000803
      9.19732      7.21437      1.59535         0.482597      0.291120      0.024478
      0.89099      1.75919      0.60351         0.057485     -0.007529      0.014480
      8.21634      1.44523      3.12277         0.057070      0.011662      0.005555
      5.58981      5.26713      9.37753         0.005676      0.000163     -0.002249
     11.70864      7.45567      8.61906        -0.003425     -0.002423      0.007349
      7.36164      2.68990      5.61917         0.011156      0.008443      0.002440
      3.91186      6.10073      6.19747         0.002905     -0.002004     -0.002489
      6.03529      0.89614      4.54665        -0.000390      0.000205      0.007778
      2.22036      1.25491      5.52171         0.002406      0.003216      0.002894
      4.68796      4.35336      2.87883        -0.000692      0.002596     -0.000930
      2.70584      3.63006      1.70094         0.010729     -0.003885      0.000188
      5.90137      2.51528      1.91895        -0.030543      0.008399      0.000028
      3.94276      1.77120      0.58917        -0.014994     -0.002843     -0.001957
      4.78141      4.16322      0.41326        -0.000634      0.003287      0.005471
     10.38729      5.29493      8.93828         0.001512      0.001477     -0.002354
      6.70407      8.48062      9.47983         0.017467      0.002528      0.003823
      9.36128      7.99357      7.16633        -0.004476      0.002096      0.006839
      9.20885      8.13465      9.63774         0.007028      0.001455      0.003870
      5.98753      2.54181      8.19991        -0.001604     -0.005314      0.000335
      0.91864      0.64346      1.68602        -1.193433      0.031289     -0.009082
     11.56109      6.16340      9.49171        -0.002319      0.010368      0.005637
     10.08690      7.70101      5.28484        -0.012797     -0.004938     -0.000491
      4.92263      5.20624      4.73731        -0.003326     -0.006562      0.008701
      4.15831      1.38353      5.00368         0.017819      0.004849      0.009622
      7.97966      4.32477      5.59070         0.009519      0.005722      0.003607
      8.02748      8.24813      8.43085        -0.022889     -0.007964     -0.030180
      4.31050      3.07069      1.60880         0.043156     -0.003717     -0.015879
 -----------------------------------------------------------------------------------
    total drift:                               -0.005218      0.009803     -0.038617
```

## Frequencies at the wave vectors that the supercell holds, in THz

Further known sources of error: the phonons' missing dipole–dipole term.
